# Tests for magnetic moments: YbTi6CoSbAuF36

The nominal charges in YbTi6CoSbAuF36 are Yb +3, Ti +4, Co +3, Sb +3, Au +3 and F -1.

Our DFT code, spin-polarised r²SCAN+U with U in eV of Au 1.2, Co 4.25, Yb 3.33 (matched to HSE06), polymorph F1 (state F1-2), seeded moments: free atoms (some lines and columns)
Crystal: 46 atoms, lattice volume = 668.001 Å³
Starting moments: Σ|m| = 7 μB on 3 of 46 sites
SCF iter   1: F=-78097.609370 eV  dr2=4.51e3  M=0.111 μB ∫|m|=0.583 μB
SCF iter   2: F=-80719.387398 eV  dr2=2.13e3  M=2.763 μB ∫|m|=4.798 μB
SCF iter  10: F=-79461.331774 eV  dr2=3.12e3  M=-0.081 μB ∫|m|=0.893 μB
SCF iter  19: F=-82821.036694 eV  dr2=9.68e-9  M=3.000 μB ∫|m|=5.197 μB
SCF converged after 19 iterations
Magnetization: 3.0000 μB (201.0000 up, 198.0000 down)
Absolute magnetization: 5.1937 μB (∫|ρ↑−ρ↓|, with the PAW one-centre terms)
E sigma→0 (E₀):  -82821.036694 eV

Our DFT code, spin-polarised r²SCAN+U with U in eV of Au 1.2, Co 4.25, Yb 3.33 (matched to HSE06), polymorph F1 (state F1-2), seeded moments: nominal charges (some lines and columns)
Crystal: 46 atoms, lattice volume = 668.001 Å³
Starting moments: Σ|m| = 6.65 μB on 3 of 46 sites
SCF iter   1: dr2=4.51e3  M=0.109 μB ∫|m|=0.582 μB
SCF iter   2: dr2=2.16e3  M=2.358 μB ∫|m|=4.967 μB
SCF iter  13: F=-82801.404406 eV  dr2=1.96e1  M=3.000 μB ∫|m|=3.324 μB
SCF iter  24: F=-82821.037127 eV  dr2=3.67e-6  M=1.000 μB ∫|m|=5.187 μB
SCF converged after 24 iterations
Magnetization: 1.0000 μB (200.0000 up, 199.0000 down)
Absolute magnetization: 5.1848 μB (∫|ρ↑−ρ↓|, with the PAW one-centre terms)
E sigma→0 (E₀):  -82821.037127 eV

Our DFT code, spin-polarised r²SCAN+U with U in eV of Au 1.2, Co 4.25, Yb 3.33 (matched to HSE06), polymorph F1 (state F1-2), seeded moments: last state (some lines and columns)
Crystal: 46 atoms, lattice volume = 668.001 Å³
Starting moments: Σ|m| = 4.52 μB on 3 of 46 sites
SCF iter   1: dr2=4.52e3  M=0.096 μB ∫|m|=0.390 μB
SCF iter   2: dr2=2.12e3  M=2.434 μB ∫|m|=4.233 μB
SCF iter  44: F=-82786.966382 eV  dr2=3.32e1  M=3.000 μB ∫|m|=3.758 μB
SCF iter  87: F=-82821.011209 eV  dr2=3.29e-7  M=3.000 μB ∫|m|=5.187 μB
SCF converged after 87 iterations
Magnetization: 3.0000 μB (201.0000 up, 198.0000 down)
Absolute magnetization: 5.1851 μB (∫|ρ↑−ρ↓|, with the PAW one-centre terms)
E sigma→0 (E₀):  -82821.011209 eV

Our DFT code, spin-polarised r²SCAN+U with U in eV of Au 1.27, Co 4.75, Yb 3.36 (matched to HSE06), polymorph F2 (state F2-1), seeded moments: free atoms (some lines and columns)
Crystal: 46 atoms, lattice volume = 659.247 Å³
Starting moments: Σ|m| = 7 μB on 3 of 46 sites
SCF iter   1: F=-78425.938071 eV  dr2=4.17e3  M=0.056 μB ∫|m|=0.535 μB
SCF iter   2: F=-82514.120960 eV  dr2=2.76e2  M=0.197 μB ∫|m|=0.854 μB
SCF iter  35: F=-82777.672839 eV  dr2=4.64e1  M=3.170 μB ∫|m|=3.726 μB
SCF iter  69: F=-82821.146982 eV  dr2=1.15e-5  M=5.000 μB ∫|m|=5.180 μB
SCF converged after 69 iterations
Magnetization: 5.0000 μB (202.0000 up, 197.0000 down)
Absolute magnetization: 5.1800 μB (∫|ρ↑−ρ↓|, with the PAW one-centre terms)
E sigma→0 (E₀):  -82821.146982 eV

Our DFT code, spin-polarised r²SCAN+U with U in eV of Au 1.27, Co 4.75, Yb 3.36 (matched to HSE06), polymorph F2 (state F2-1), seeded moments: nominal charges (some lines and columns)
Crystal: 46 atoms, lattice volume = 659.247 Å³
Starting moments: Σ|m| = 6.65 μB on 3 of 46 sites
SCF iter   1: dr2=4.17e3  M=0.055 μB ∫|m|=0.529 μB
SCF iter   2: dr2=1.82e3  M=4.133 μB ∫|m|=5.801 μB
SCF iter  25: F=-82820.924662 eV  dr2=1.41e-4  M=5.000 μB ∫|m|=5.168 μB
SCF iter  49: F=-82820.911928 eV  dr2=4.87e-7  M=5.000 μB ∫|m|=5.168 μB
SCF converged after 49 iterations
Magnetization: 5.0000 μB (202.0000 up, 197.0000 down)
Absolute magnetization: 5.1680 μB (∫|ρ↑−ρ↓|, with the PAW one-centre terms)
E sigma→0 (E₀):  -82820.911928 eV

Our DFT code, spin-polarised r²SCAN+U with U in eV of Au 1.27, Co 4.75, Yb 3.36 (matched to HSE06), polymorph F2 (state F2-1), seeded moments: last state (some lines and columns)
Crystal: 46 atoms, lattice volume = 659.247 Å³
Starting moments: Σ|m| = 4.51 μB on 3 of 46 sites
SCF iter   1: dr2=4.17e3  M=0.056 μB ∫|m|=0.358 μB
SCF iter   2: dr2=1.82e3  M=3.094 μB ∫|m|=4.623 μB
SCF iter  34: F=-82786.559694 eV  dr2=3.52e1  M=2.992 μB ∫|m|=3.707 μB
SCF iter  66: F=-82821.262546 eV  dr2=6.91e-7  M=3.000 μB ∫|m|=5.186 μB
SCF converged after 66 iterations
Magnetization: 3.0000 μB (201.0000 up, 198.0000 down)
Absolute magnetization: 5.1824 μB (∫|ρ↑−ρ↓|, with the PAW one-centre terms)
E sigma→0 (E₀):  -82821.262546 eV

Our DFT code, spin-polarised r²SCAN+U with U in eV of Au 1.28, Co 4.56, Yb 3.35 (matched to HSE06), polymorph S22, seeded moments: free atoms (some lines and columns)
Crystal: 46 atoms, lattice volume = 618.426 Å³
Starting moments: Σ|m| = 7 μB on 3 of 46 sites
SCF iter   1: F=-79020.520338 eV  dr2=3.56e3  M=0.064 μB ∫|m|=0.536 μB
SCF iter   2: F=-81031.474784 eV  dr2=1.76e3  M=3.253 μB ∫|m|=5.418 μB
SCF iter  13: F=-82800.309319 eV  dr2=2.06e1  M=3.000 μB ∫|m|=3.095 μB
SCF iter  24: F=-82821.063365 eV  dr2=2.79e-8  M=3.000 μB ∫|m|=5.187 μB
SCF converged after 24 iterations
Magnetization: 3.0000 μB (201.0000 up, 198.0000 down)
Absolute magnetization: 5.1853 μB (∫|ρ↑−ρ↓|, with the PAW one-centre terms)
E sigma→0 (E₀):  -82821.063365 eV

Our DFT code, spin-polarised r²SCAN+U with U in eV of Au 1.28, Co 4.56, Yb 3.35 (matched to HSE06), polymorph S22, seeded moments: nominal charges (some lines and columns)
Crystal: 46 atoms, lattice volume = 618.426 Å³
Starting moments: Σ|m| = 6.65 μB on 3 of 46 sites
SCF iter   1: dr2=3.56e3  M=0.063 μB ∫|m|=0.545 μB
SCF iter   2: dr2=1.28e2  M=2.530 μB ∫|m|=3.064 μB
SCF iter  33: F=-82820.608202 eV  dr2=6.32e-1  M=5.000 μB ∫|m|=5.210 μB
SCF iter  65: F=-82820.984576 eV  dr2=1.39e-5  M=5.000 μB ∫|m|=5.179 μB
SCF converged after 65 iterations
Magnetization: 5.0000 μB (202.0000 up, 197.0000 down)
Absolute magnetization: 5.1803 μB (∫|ρ↑−ρ↓|, with the PAW one-centre terms)
E sigma→0 (E₀):  -82820.984576 eV

Our DFT code, spin-polarised r²SCAN+U with U in eV of Au 1.28, Co 4.56, Yb 3.35 (matched to HSE06), polymorph S22, seeded moments: last state (some lines and columns)
Crystal: 46 atoms, lattice volume = 618.426 Å³
Starting moments: Σ|m| = 4.5 μB on 3 of 46 sites
SCF iter   1: dr2=3.56e3  M=0.053 μB ∫|m|=0.352 μB
SCF iter   2: dr2=1.78e3  M=1.957 μB ∫|m|=4.393 μB
SCF iter  11: F=-82820.668915 eV  dr2=7.77e-1  M=5.000 μB ∫|m|=5.187 μB
SCF iter  20: F=-82821.063293 eV  dr2=2.48e-5  M=5.000 μB ∫|m|=5.188 μB
SCF converged after 20 iterations
Magnetization: 5.0000 μB (202.0000 up, 197.0000 down)
Absolute magnetization: 5.1857 μB (∫|ρ↑−ρ↓|, with the PAW one-centre terms)
E sigma→0 (E₀):  -82821.063293 eV

Our DFT code, spin-polarised r²SCAN+U with U in eV of Au 1.24, Co 4.34, Yb 3.34 (matched to HSE06), polymorph S10, seeded moments: free atoms (some lines and columns)
Crystal: 46 atoms, lattice volume = 653.716 Å³
Starting moments: Σ|m| = 7 μB on 3 of 46 sites
SCF iter   1: F=-78975.063597 eV  dr2=3.60e3  M=0.074 μB ∫|m|=0.537 μB
SCF iter   2: F=-82418.966142 eV  dr2=3.81e2  M=0.142 μB ∫|m|=0.592 μB
SCF iter  24: F=-82821.073678 eV  dr2=3.44e-1  M=5.000 μB ∫|m|=5.230 μB
SCF iter  47: F=-82821.340329 eV  dr2=1.08e-6  M=5.000 μB ∫|m|=5.191 μB
SCF converged after 47 iterations
Magnetization: 5.0000 μB (202.0000 up, 197.0000 down)
Absolute magnetization: 5.1878 μB (∫|ρ↑−ρ↓|, with the PAW one-centre terms)
E sigma→0 (E₀):  -82821.340329 eV

Our DFT code, spin-polarised r²SCAN+U with U in eV of Au 1.24, Co 4.34, Yb 3.34 (matched to HSE06), polymorph S10, seeded moments: nominal charges (some lines and columns)
Crystal: 46 atoms, lattice volume = 653.716 Å³
Starting moments: Σ|m| = 6.65 μB on 3 of 46 sites
SCF iter   1: dr2=3.60e3  M=0.074 μB ∫|m|=0.535 μB
SCF iter   2: dr2=2.41e2  M=4.999 μB ∫|m|=5.171 μB
SCF iter  34: F=-82818.594861 eV  dr2=3.69e0  M=2.999 μB ∫|m|=5.189 μB
SCF iter  66: F=-82821.337966 eV  dr2=1.86e-6  M=3.000 μB ∫|m|=5.189 μB
SCF converged after 66 iterations
Magnetization: 3.0000 μB (201.0000 up, 198.0000 down)
Absolute magnetization: 5.1864 μB (∫|ρ↑−ρ↓|, with the PAW one-centre terms)
E sigma→0 (E₀):  -82821.337966 eV

Our DFT code, spin-polarised r²SCAN+U with U in eV of Au 1.24, Co 4.34, Yb 3.34 (matched to HSE06), polymorph S10, seeded moments: last state (some lines and columns)
Crystal: 46 atoms, lattice volume = 653.716 Å³
Starting moments: Σ|m| = 4.53 μB on 3 of 46 sites
SCF iter   1: dr2=3.60e3  M=0.067 μB ∫|m|=0.359 μB
SCF iter   2: dr2=2.68e2  M=3.275 μB ∫|m|=3.452 μB
SCF iter  17: F=-82800.613479 eV  dr2=2.56e1  M=5.000 μB ∫|m|=5.220 μB
SCF iter  33: F=-82821.339581 eV  dr2=2.07e-5  M=5.000 μB ∫|m|=5.191 μB
SCF converged after 33 iterations
Magnetization: 5.0000 μB (202.0000 up, 197.0000 down)
Absolute magnetization: 5.1874 μB (∫|ρ↑−ρ↓|, with the PAW one-centre terms)
E sigma→0 (E₀):  -82821.339581 eV

Our DFT code, spin-polarised r²SCAN+U with U in eV of Au 1.3, Co 4.57, Yb 3.37 (matched to HSE06), polymorph S24, seeded moments: free atoms (some lines and columns)
Crystal: 46 atoms, lattice volume = 643.471 Å³
Starting moments: Σ|m| = 7 μB on 3 of 46 sites
SCF iter   1: F=-78803.990021 eV  dr2=3.78e3  M=0.029 μB ∫|m|=0.512 μB
SCF iter   2: F=-82415.133843 eV  dr2=3.00e2  M=2.477 μB ∫|m|=2.701 μB
SCF iter  38: F=-82820.153497 eV  dr2=1.37e0  M=1.000 μB ∫|m|=5.072 μB
SCF iter  75: F=-82821.274421 eV  dr2=1.65e-6  M=1.000 μB ∫|m|=5.184 μB
SCF converged after 75 iterations
Magnetization: 1.0000 μB (200.0000 up, 199.0000 down)
Absolute magnetization: 5.1821 μB (∫|ρ↑−ρ↓|, with the PAW one-centre terms)
E sigma→0 (E₀):  -82821.274421 eV

Our DFT code, spin-polarised r²SCAN+U with U in eV of Au 1.3, Co 4.57, Yb 3.37 (matched to HSE06), polymorph S24, seeded moments: nominal charges (some lines and columns)
Crystal: 46 atoms, lattice volume = 643.471 Å³
Starting moments: Σ|m| = 6.65 μB on 3 of 46 sites
SCF iter   1: dr2=3.78e3  M=0.029 μB ∫|m|=0.514 μB
SCF iter   2: dr2=3.29e2  M=1.041 μB ∫|m|=1.359 μB
SCF iter  39: F=-82821.234327 eV  dr2=6.52e-4  M=5.000 μB ∫|m|=5.194 μB
SCF iter  77: F=-82821.274172 eV  dr2=2.30e-6  M=5.000 μB ∫|m|=5.197 μB
SCF converged after 77 iterations
Magnetization: 5.0000 μB (202.0000 up, 197.0000 down)
Absolute magnetization: 5.1930 μB (∫|ρ↑−ρ↓|, with the PAW one-centre terms)
E sigma→0 (E₀):  -82821.274172 eV

Our DFT code, spin-polarised r²SCAN+U with U in eV of Au 1.3, Co 4.57, Yb 3.37 (matched to HSE06), polymorph S24, seeded moments: last state (some lines and columns)
Crystal: 46 atoms, lattice volume = 643.471 Å³
Starting moments: Σ|m| = 4.48 μB on 3 of 46 sites
SCF iter   1: dr2=3.78e3  M=0.024 μB ∫|m|=0.327 μB
SCF iter   2: dr2=2.41e2  M=3.055 μB ∫|m|=3.409 μB
SCF iter   9: dr2=1.23e-1  M=5.000 μB ∫|m|=5.204 μB
SCF iter  17: F=-82821.277497 eV  dr2=2.70e-5  M=5.000 μB ∫|m|=5.198 μB
SCF converged after 17 iterations
Magnetization: 5.0000 μB (202.0000 up, 197.0000 down)
Absolute magnetization: 5.1938 μB (∫|ρ↑−ρ↓|, with the PAW one-centre terms)
E sigma→0 (E₀):  -82821.277497 eV

Our DFT code, spin-polarised r²SCAN+U with U in eV of Au 1.29, Co 4.66, Yb 3.34 (matched to HSE06), polymorph S30, seeded moments: free atoms (some lines and columns)
Crystal: 46 atoms, lattice volume = 621.547 Å³
Starting moments: Σ|m| = 7 μB on 3 of 46 sites
SCF iter   1: F=-79117.913719 eV  dr2=3.46e3  M=0.093 μB ∫|m|=0.561 μB
SCF iter   2: F=-82321.404631 eV  dr2=3.96e2  M=1.245 μB ∫|m|=1.540 μB
SCF iter  39: F=-82820.628858 eV  dr2=2.78e-5  M=4.008 μB ∫|m|=4.093 μB
SCF iter  77: F=-82820.629477 eV  dr2=2.98e-6  M=4.000 μB ∫|m|=4.086 μB
SCF converged after 77 iterations
Magnetization: 3.9998 μB (201.4999 up, 197.5001 down)
Absolute magnetization: 4.0852 μB (∫|ρ↑−ρ↓|, with the PAW one-centre terms)
E sigma→0 (E₀):  -82820.621576 eV

Our DFT code, spin-polarised r²SCAN+U with U in eV of Au 1.29, Co 4.66, Yb 3.34 (matched to HSE06), polymorph S30, seeded moments: nominal charges (some lines and columns)
Crystal: 46 atoms, lattice volume = 621.547 Å³
Starting moments: Σ|m| = 6.65 μB on 3 of 46 sites
SCF iter   1: dr2=3.46e3  M=0.101 μB ∫|m|=0.571 μB
SCF iter   2: dr2=2.41e2  M=4.996 μB ∫|m|=5.207 μB
SCF iter  16: F=-82821.033387 eV  dr2=9.89e-4  M=5.000 μB ∫|m|=5.180 μB
SCF iter  31: F=-82821.031124 eV  dr2=1.36e-5  M=5.000 μB ∫|m|=5.180 μB
SCF converged after 31 iterations
Magnetization: 5.0000 μB (202.0000 up, 197.0000 down)
Absolute magnetization: 5.1803 μB (∫|ρ↑−ρ↓|, with the PAW one-centre terms)
E sigma→0 (E₀):  -82821.031124 eV

Our DFT code, spin-polarised r²SCAN+U with U in eV of Au 1.29, Co 4.66, Yb 3.34 (matched to HSE06), polymorph S30, seeded moments: last state (some lines and columns)
Crystal: 46 atoms, lattice volume = 621.547 Å³
Starting moments: Σ|m| = 4.51 μB on 3 of 46 sites
SCF iter   1: dr2=3.46e3  M=0.056 μB ∫|m|=0.357 μB
SCF iter   2: dr2=2.70e2  M=3.278 μB ∫|m|=3.510 μB
SCF iter  30: F=-82819.562280 eV  dr2=2.39e0  M=5.000 μB ∫|m|=5.198 μB
SCF iter  58: F=-82821.174792 eV  dr2=3.19e-6  M=5.000 μB ∫|m|=5.193 μB
SCF converged after 58 iterations
Magnetization: 5.0000 μB (202.0000 up, 197.0000 down)
Absolute magnetization: 5.1895 μB (∫|ρ↑−ρ↓|, with the PAW one-centre terms)
E sigma→0 (E₀):  -82821.174792 eV

Our DFT code, spin-polarised r²SCAN+U with U in eV of Au 1.5, Co 3.66, Yb 3.36 (matched to HSE06), polymorph S31, seeded moments: free atoms (some lines and columns)
Crystal: 46 atoms, lattice volume = 618.946 Å³
Starting moments: Σ|m| = 7 μB on 3 of 46 sites
SCF iter   1: F=-79085.540875 eV  dr2=3.49e3  M=0.046 μB ∫|m|=0.532 μB
SCF iter   2: F=-82342.681154 eV  dr2=3.75e2  M=1.657 μB ∫|m|=1.917 μB
SCF iter  39: F=-82820.165558 eV  dr2=1.34e-2  M=1.000 μB ∫|m|=3.574 μB
SCF iter  77: F=-82820.275370 eV  dr2=1.56e-7  M=1.000 μB ∫|m|=3.632 μB
SCF converged after 77 iterations
Magnetization: 1.0000 μB (200.0000 up, 199.0000 down)
Absolute magnetization: 3.9067 μB (∫|ρ↑−ρ↓|, with the PAW one-centre terms)
E sigma→0 (E₀):  -82820.275370 eV

Our DFT code, spin-polarised r²SCAN+U with U in eV of Au 1.5, Co 3.66, Yb 3.36 (matched to HSE06), polymorph S31, seeded moments: nominal charges (some lines and columns)
Crystal: 46 atoms, lattice volume = 618.946 Å³
Starting moments: Σ|m| = 6.65 μB on 3 of 46 sites
SCF iter   1: dr2=3.49e3  M=0.043 μB ∫|m|=0.544 μB
SCF iter   2: dr2=2.38e2  M=4.575 μB ∫|m|=4.764 μB
SCF iter  33: F=-82818.984699 eV  dr2=2.36e0  M=5.000 μB ∫|m|=5.223 μB
SCF iter  65: F=-82821.048381 eV  dr2=3.88e-6  M=5.000 μB ∫|m|=5.188 μB
SCF converged after 65 iterations
Magnetization: 5.0000 μB (202.0000 up, 197.0000 down)
Absolute magnetization: 5.1899 μB (∫|ρ↑−ρ↓|, with the PAW one-centre terms)
E sigma→0 (E₀):  -82821.048381 eV

Our DFT code, spin-polarised r²SCAN+U with U in eV of Au 1.5, Co 3.66, Yb 3.36 (matched to HSE06), polymorph S31, seeded moments: last state (some lines and columns)
Crystal: 46 atoms, lattice volume = 618.946 Å³
Starting moments: Σ|m| = 4.48 μB on 3 of 46 sites
SCF iter   1: dr2=3.49e3  M=0.033 μB ∫|m|=0.345 μB
SCF iter   2: dr2=2.90e2  M=2.996 μB ∫|m|=3.192 μB
SCF iter  10: F=-82821.179752 eV  dr2=2.70e-2  M=5.000 μB ∫|m|=5.196 μB
SCF iter  19: F=-82821.185540 eV  dr2=2.10e-6  M=5.000 μB ∫|m|=5.197 μB
SCF converged after 19 iterations
Magnetization: 5.0000 μB (202.0000 up, 197.0000 down)
Absolute magnetization: 5.1938 μB (∫|ρ↑−ρ↓|, with the PAW one-centre terms)
E sigma→0 (E₀):  -82821.185540 eV

Our DFT code, spin-polarised r²SCAN+U with U in eV of Au 1.44, Co 4.81, Yb 3.37 (matched to HSE06), polymorph S60, seeded moments: free atoms (some lines and columns)
Crystal: 46 atoms, lattice volume = 658.702 Å³
Starting moments: Σ|m| = 7 μB on 3 of 46 sites
SCF iter   1: F=-79580.102545 eV  dr2=2.96e3  M=0.116 μB ∫|m|=0.610 μB
SCF iter   2: F=-81251.497016 eV  dr2=1.52e3  M=3.902 μB ∫|m|=5.305 μB
SCF iter  40: F=-82821.011823 eV  dr2=1.78e-3  M=5.000 μB ∫|m|=5.131 μB
SCF iter  79: F=-82820.959695 eV  dr2=3.17e-6  M=5.000 μB ∫|m|=5.130 μB
SCF converged after 79 iterations
Magnetization: 5.0000 μB (202.0000 up, 197.0000 down)
Absolute magnetization: 5.1309 μB (∫|ρ↑−ρ↓|, with the PAW one-centre terms)
E sigma→0 (E₀):  -82820.959695 eV

Our DFT code, spin-polarised r²SCAN+U with U in eV of Au 1.44, Co 4.81, Yb 3.37 (matched to HSE06), polymorph S60, seeded moments: nominal charges (some lines and columns)
Crystal: 46 atoms, lattice volume = 658.702 Å³
Starting moments: Σ|m| = 6.65 μB on 3 of 46 sites
SCF iter   1: dr2=2.96e3  M=0.127 μB ∫|m|=0.727 μB
SCF iter   2: dr2=1.52e3  M=4.051 μB ∫|m|=5.465 μB
SCF iter  12: F=-82781.099951 eV  dr2=4.46e1  M=5.000 μB ∫|m|=5.113 μB
SCF iter  23: F=-82821.085573 eV  dr2=1.88e-6  M=5.000 μB ∫|m|=5.141 μB
SCF converged after 23 iterations
Magnetization: 5.0000 μB (202.0000 up, 197.0000 down)
Absolute magnetization: 5.1380 μB (∫|ρ↑−ρ↓|, with the PAW one-centre terms)
E sigma→0 (E₀):  -82821.085573 eV

Our DFT code, spin-polarised r²SCAN+U with U in eV of Au 1.44, Co 4.81, Yb 3.37 (matched to HSE06), polymorph S60, seeded moments: last state (some lines and columns)
Crystal: 46 atoms, lattice volume = 658.702 Å³
Starting moments: Σ|m| = 4.44 μB on 3 of 46 sites
SCF iter   1: dr2=2.96e3  M=0.074 μB ∫|m|=0.410 μB
SCF iter   2: dr2=1.54e3  M=2.665 μB ∫|m|=4.076 μB
SCF iter  43: F=-82801.386967 eV  dr2=1.92e1  M=3.000 μB ∫|m|=3.116 μB
SCF iter  85: F=-82820.615745 eV  dr2=5.87e-7  M=1.997 μB ∫|m|=4.088 μB
SCF converged after 85 iterations
Magnetization: 1.9972 μB (200.4986 up, 198.5014 down)
Absolute magnetization: 4.0875 μB (∫|ρ↑−ρ↓|, with the PAW one-centre terms)
E sigma→0 (E₀):  -82820.601753 eV
